# A search for the first reaction for S13: Ba4Ti3Si3

Its self-consistent runs, the preliminary ones and those for corrections included. Energies and band edges depend on the cutoff and k-points, and different programs and functionals share no zero
| Program | Functional | Cutoff (eV) | Cell | Å³/atom | k-points | Energy (eV) | Pressure (GPa) | Largest force (eV/Å) |
| --- | --- | --- | --- | --- | --- | --- | --- | --- |
| VASP | r2scan+rvv10 (spin) | 500 | Ba8Si4 | 38.912 | 6 | −259.13269 |  | 0.0462 |
| VASP | r2scan+rvv10 | 600 | Ba8Si4 | 37.783 | 6 | −259.18493 | 0.032 | 0.0143 |
| VASP | r2scan+rvv10 | 600 | Ba8Si4 | 37.783 | 16 | −259.22692 | 0.014 | 0.0170 |
| VASP | r2scan+rvv10 (spin) | 500 | Ti10Si6 | 15.362 | 9 | −214.09353 |  | 0.0732 |
| VASP | r2scan+rvv10 (spin) | 600 | Ti10Si6 | 15.239 | 9 | −214.31697 | 0.028 | 0.0007 |
| VASP | r2scan+rvv10 (spin) | 600 | Ti10Si6 | 15.239 | 9 | −214.31675 | −0.006 | 0.0008 |
| VASP | r2scan+rvv10 (spin) | 500 | Ti10Si6 | 15.239 | 20 | −214.13847 |  | 0.0245 |
| VASP | r2scan+rvv10 | 500 | Ti10Si6 | 15.239 | 20 | −214.13689 |  | 0.0221 |
| VASP | r2scan+rvv10 | 600 | Ti10Si6 | 15.239 | 30 | −214.30280 | 0.063 | 0.0142 |
| VASP | r2scan+rvv10 (spin) | 500 | Si2N2Ti6 | 13.002 | 15 | −137.97863 |  | 0.5060 |
| VASP | r2scan+rvv10 | 600 | Si2N2Ti6 | 12.929 | 20 | −138.11084 | 0.014 | 0.0081 |
| VASP | r2scan+rvv10 (spin) | 500 | Si2N2Ti6 | 12.929 | 48 | −138.03204 |  | 0.0616 |
| VASP | r2scan+rvv10 | 500 | Si2N2Ti6 | 12.929 | 48 | −138.03204 |  | 0.0598 |
| VASP | r2scan+rvv10 | 600 | Si2N2Ti6 | 12.929 | 88 | −138.12218 | 0.035 | 0.0736 |
| VASP | r2scan+rvv10 (spin) | 500 | N2Si6Ti10 | 13.612 | 9 | −239.38806 |  | 0.0788 |
| VASP | r2scan+rvv10 | 600 | N2Si6Ti10 | 13.495 | 9 | −239.60355 | −0.002 | 0.0061 |
| VASP | r2scan+rvv10 (spin) | 500 | N2Si6Ti10 | 13.495 | 20 | −239.37985 |  | 0.0262 |
| VASP | r2scan+rvv10 | 500 | N2Si6Ti10 | 13.495 | 20 | −239.37985 |  | 0.0235 |
| VASP | r2scan+rvv10 | 600 | N2Si6Ti10 | 13.495 | 35 | −239.54066 | 0.095 | 0.0177 |
